# Powder patterns and thermal motion: KRbTlV3Cl9, polymorph F3

DFT here is VASP in r²SCAN+rVV10.

The nominal charges in KRbTlV3Cl9 are K +1, Rb +1, Tl +1, V +2 and Cl -1.

Conventional cell of ordering F3-1213 at 300 K, from DFT's static cell and the learned potential's expansion by zero-point and thermal motion together
Polymorph F3 is an ensemble of orderings. Patterns were simulated for ordering F3-1213 (P1, 60 atoms), ordering F3-448 (P1, 60 atoms) and ordering F3-88 (P1, 60 atoms), which stand for 46%, 37% and 17% of its weight at 300 K, each for itself and for any uncalculated orderings that are assigned to it. The drawn pattern is their sum with those weights. Each is a periodic ordering, so disorder within a crystal isn't included. The tables here are for ordering F3-1213 alone.
| Space group | a (Å) | b | c | α (°) | β | γ |
| --- | --- | --- | --- | --- | --- | --- |
| P1 | 12.028 | 12.344 | 13.425 | 116.4 | 116.2 | 91.1 |

Its highest X-ray peaks from 2θ = 3.1° to 70°, simulated for a wavelength of 1.5406 Å and lines 0.12° wide, each given by the reflection that adds the most at its top, and how far the learned potential's own cell would shift that
| h k l | d (Å) | 2θ (°) | Peak's height (highest = 100) | Shift in 2θ (°) |
| --- | --- | --- | --- | --- |
| 1 2 −3 | 4.271 | 20.78 | 37 | 0.19 |
| 3 0 0 | 3.467 | 25.67 | 100 | −0.13 |
| 0 4 −2 | 3.085 | 28.92 | 39 | 0.61 |
| −4 2 1 | 2.724 | 32.85 | 85 | 0.04 |
| 2 −2 3 | 2.701 | 33.14 | 57 | 0.07 |
| 4 2 −3 | 2.682 | 33.38 | 73 | −0.04 |

Mean square displacements in ordering F3-1213 at 300 K, in the learned potential (Å²)
| Cl | K | Rb | V | Tl |
| --- | --- | --- | --- | --- |
| 0.0247 | 0.0492 | 0.0325 | 0.0166 | 0.0499 |

Limits and warnings
Texture, absorption, anomalous scattering and diffuse scattering are left out.
Each ordering is periodic, so lines that come only from its order would be weaker, broader or absent in a disordered sample.
The neutron pattern is the nuclei's alone, with no magnetic lines.
In ordering F3-1213 55% of the rms force at 600 K isn't harmonic, so its values at that temperature and above are rough.
For K in ordering F3-1213 40% of the rms force isn't harmonic at 100 K, so that element's motion is rough from there.
In ordering F3-448 52% of the rms force at 600 K isn't harmonic, so its values at that temperature and above are rough.
For K in ordering F3-448 68% of the rms force isn't harmonic at 300 K, so that element's motion is rough from there.
In ordering F3-88 54% of the rms force at 600 K isn't harmonic, so its values at that temperature and above are rough.
For K in ordering F3-88 63% of the rms force isn't harmonic at 300 K, so that element's motion is rough from there.
No separate long-range electric term is added to the phonons, so the splitting of longitudinal from transverse optical modes is missing at Γ and rough near it.
